# Thermodynamic integration for S1: Cs2SrRhCl7

Its self-consistent runs, the preliminary ones and those for corrections included. Energies and band edges depend on the cutoff and k-points, and different programs and functionals share no zero
| Program | Functional | Cutoff (eV) | Cell | Å³/atom | k-points | Energy (eV) | Pressure (GPa) | Largest force (eV/Å) |
| --- | --- | --- | --- | --- | --- | --- | --- | --- |
| VASP | r2scan+rvv10 | 600 | Cs4Sr2Rh2Cl14 | 29.487 | 9 | −314.93739 | 0.013 | 0.0159 |
| VASP | r2scan+rvv10 | 600 | Cs8Sr4Rh4Cl28 | 32.869 | 4 | −624.64276 | −1.359 | 2.7645 |
| VASP | r2scan+rvv10 | 600 | Cs8Sr4Rh4Cl28 | 36.172 | 4 | −617.94954 | −0.163 | 4.3886 |
| VASP | r2scan+rvv10 | 600 | Cs4Sr2Rh2Cl14 | 34.176 | 5 | −312.55171 | −0.468 | 2.3906 |
| VASP | r2scan+rvv10 | 600 | Cs8Sr4Rh4Cl28 | 30.140 | 4 | −627.79304 | 0.407 | 2.2749 |
| VASP | r2scan+rvv10 | 600 | Cs8Sr4Rh4Cl28 | 32.886 | 4 | −624.71592 | −0.891 | 2.3665 |
| VASP | r2scan+rvv10 | 600 | Cs4Sr2Rh2Cl14 | 39.998 | 5 | −307.53685 | −1.434 | 2.4482 |
| VASP | r2scan+rvv10 | 600 | Cs8Sr4Rh4Cl28 | 36.619 | 4 | −621.60008 | −1.096 | 4.0450 |
| VASP | r2scan+rvv10 | 600 | Cs8Sr4Rh4Cl28 | 31.922 | 4 | −624.95260 | −0.090 | 1.8811 |
| VASP | r2scan+rvv10 | 600 | Cs4Sr2Rh2Cl14 | 54.399 | 5 | −301.77240 | −1.494 | 2.6852 |
| VASP | r2scan+rvv10 | 600 | Cs8Sr4Rh4Cl28 | 32.689 | 4 | −624.70451 | −1.097 | 2.5407 |
| VASP | r2scan+rvv10 | 600 | Cs8Sr4Rh4Cl28 | 30.283 | 4 | −627.40546 | 0.146 | 2.0758 |
| VASP | r2scan+rvv10 | 600 | Cs4Sr2Rh2Cl14 | 31.799 | 5 | −313.25203 | −0.138 | 1.2811 |
| VASP | r2scan+rvv10 | 600 | Cs8Sr4Rh4Cl28 | 34.133 | 4 | −623.36011 | −1.179 | 3.5456 |
